# A search for the full decomposition for S3: TlPd2Cl5

Its self-consistent runs, the preliminary ones and those for corrections included. Energies and band edges depend on the cutoff and k-points, and different programs and functionals share no zero
| Program | Functional | Cutoff (eV) | Cell | Å³/atom | k-points | Energy (eV) | Pressure (GPa) | Largest force (eV/Å) |
| --- | --- | --- | --- | --- | --- | --- | --- | --- |
| VASP | r2scan+rvv10 (spin) | 500 | Pd2Cl4 | 23.257 | 14 | −69.23004 |  | 0.0046 |
| VASP | r2scan+rvv10 | 600 | Pd2Cl4 | 21.706 | 14 | −69.29580 | −0.017 | 0.0032 |
| VASP | r2scan+rvv10 | 600 | Pd2Cl4 | 21.706 | 64 | −69.29589 | 0.092 | 0.0048 |
| VASP | r2scan+rvv10 | 600 | Pd2Cl4 | 21.706 | 52 | −69.29586 | 0.091 | 0.0048 |
| VASP | r2scan+rvv10 (spin) | 500 | Tl1Pd1Cl3 | 23.754 | 8 | −95.52814 |  | 0.0000 |
| VASP | r2scan+rvv10 | 600 | Tl1Pd1Cl3 | 23.282 | 8 | −95.55498 | 0.111 | 0.0000 |
| VASP | r2scan+rvv10 (spin) | 500 | Tl1Pd1Cl3 | 23.282 | 10 | −95.50391 |  | 0.0000 |
| VASP | r2scan+rvv10 | 500 | Tl1Pd1Cl3 | 23.282 | 10 | −95.50262 |  | 0.0000 |
| VASP | r2scan+rvv10 | 600 | Tl1Pd1Cl3 | 23.282 | 28 | −95.51882 | 0.284 | 0.0000 |
| VASP | r2scan+rvv10 (spin) | 500 | Tl2Pd6 | 16.581 | 12 | −233.59554 |  | 0.0136 |
| VASP | r2scan+rvv10 | 600 | Tl2Pd6 | 16.315 | 12 | −233.80985 | −0.094 | 0.0092 |
| VASP | r2scan+rvv10 (spin) | 500 | Tl2Pd6 | 16.315 | 30 | −233.62501 |  | 0.0322 |
| VASP | r2scan+rvv10 | 500 | Tl2Pd6 | 16.315 | 30 | −233.62503 |  | 0.0302 |
| VASP | r2scan+rvv10 | 600 | Tl2Pd6 | 16.315 | 48 | −233.69103 | 0.103 | 0.0411 |
| VASP | r2scan+rvv10 (spin) | 500 | Tl8Pd12 | 19.579 | 8 | −678.76233 |  | 0.0749 |
| VASP | r2scan+rvv10 | 600 | Tl8Pd12 | 19.218 | 8 | −678.95150 | 0.021 | 0.0065 |
| VASP | r2scan+rvv10 (spin) | 500 | Tl8Pd12 | 19.218 | 14 | −678.87098 |  | 0.0315 |
| VASP | r2scan+rvv10 | 500 | Tl8Pd12 | 19.218 | 14 | −678.87098 |  | 0.0252 |
| VASP | r2scan+rvv10 | 600 | Tl8Pd12 | 19.218 | 16 | −679.00831 | 0.068 | 0.0360 |
